# A molecule's splitting by DFT for S99: Fr3Pd5

Its self-consistent runs, the preliminary ones and those for corrections included. Energies and band edges depend on the cutoff and k-points, and different programs and functionals share no zero. A gap that is reported also takes in k-points off these meshes
| Program | Functional | Cutoff (eV) | Cell | Å³/atom | k-points | Energy (eV) | Band edges on its mesh (eV) | Pressure (GPa) | Largest force (eV/Å) |
| --- | --- | --- | --- | --- | --- | --- | --- | --- | --- |
| Our DFT code | r2scan | 500 | Fr6Pd10 | 34.414 | 8 | −158203.85945 |  | 0.851 | 0.0658 |
| Our DFT code | r2scan | 500 | Fr6Pd10 | 34.414 | 24 | −158203.90923 |  | 0.752 | 0.0035 |
| Our DFT code | r2scan | 500 | Fr6Pd10 | 34.414 | 50 | −158203.89340 |  | 0.772 | 0.0142 |
| Our DFT code | r2scan | 500 | Fr12Pd20 | 89.091 | 7 | −316400.02749 |  | −0.129 | 0.0044 |
| Our DFT code | r2scan | 500 | H2 | 975.000 | 1 | −31.89127 | −10.8019 0.0807 | 0.000 | 0.0089 |
| Our DFT code | r2scan | 500 | Fr12Pd20 | 89.091 | 4 | −316399.97275 |  | −0.129 | 0.0941 |
| Our DFT code | r2scan | 500 | Fr12Pd20 | 89.091 | 11 | −316400.03905 |  | −0.132 | 0.0331 |
